# The study of a defect for F1-1: Ba12Zr2Ti2Si3Ge3Pb2O36

Its self-consistent runs, the preliminary ones and those for corrections included. Energies and band edges depend on the cutoff and k-points, and different programs and functionals share no zero. A gap that is reported also takes in k-points off these meshes
| Program | Functional | Cutoff (eV) | Cell | Å³/atom | k-points | Energy (eV) | Band edges on its mesh (eV) | Pressure (GPa) | Largest force (eV/Å) |
| --- | --- | --- | --- | --- | --- | --- | --- | --- | --- |
| Our DFT code | r2scan+rvv10 | 500 | Ba12Pb2Zr2Ti2Ge3Si3O36 | 14.393 | 10 | −144137.14890 | 8.4198 11.1123 | −0.409 | 0.1764 |
| Our DFT code | r2scan+rvv10 | 500 | Ba12Pb2Zr2Ti2Ge3Si3O36 | 14.357 | 10 | −144137.15559 | 8.4543 11.1755 | 0.004 | 0.0087 |
| Our DFT code | r2scan+rvv10 | 500 | Ba12Pb2Zr2Ti2Ge3Si3O36 | 14.357 | 36 | −144137.15579 | 8.4524 11.1755 | 0.004 | 0.0087 |
| Our DFT code | r2scan (the frozen core as stored) | 500 | Ba12Pb2Zr2Ti2Ge3Si3O36 | 14.357 | 10 | −144187.82469 | 8.4731 11.1963 | 1.307 | 0.0931 |
| Our DFT code | r2scan (the frozen core as stored) | 500 | Ba12Pb2Zr2Ti2Ge3Si3O36 | 14.357 | 36 | −144187.82488 | 8.4713 11.1963 | 1.307 | 0.0931 |
| Our DFT code | r2scan (the frozen core as stored) | 500 | Ba12Pb2Zr2Ti2Ge3Si3O36 | 14.357 | 36 | −144187.82488 | 8.4713 11.1963 |  |  |
| Our DFT code | hse06 (the frozen core as stored) | 500 | Ba12Pb2Zr2Ti2Ge3Si3O36 | 14.357 | 6 | −143928.86960 | 7.6979 11.4636 |  |  |
| Our DFT code | r2scan (the frozen core as stored) | 500 | Ba12Pb2Zr2Ti2Ge3Si3O36 | 14.357 | 14 | −144187.82491 | 8.4731 11.1963 | 1.307 | 0.0931 |
| VASP | r2scan | 420 | Ba12Pb2Zr2Ti2Ge3Si3O36 | 14.357 | 14 | −955.64510 |  | 1.170 | 0.6057 |
| VASP | r2scan+rvv10 | 420 | Ba12Pb2Zr2Ti2Ge3Si3O36 | 14.357 | 14 | −945.35070 |  | 0.044 | 0.6610 |
| Our DFT code | r2scan | 500 | Ba12Pb2Zr2Ti2Ge3Si3O36 | 14.357 | 10 | −144187.83225 | 8.4737 11.1981 | 1.351 | 0.0600 |
| Our DFT code | r2scan | 500 | Ba12Pb2Zr2Ti2Ge3Si3O36 | 14.357 | 36 | −144187.83243 | 8.4719 11.1981 | 1.351 | 0.0599 |
| Our DFT code | r2scan | 500 | Ba12Pb2Zr2Ti2Ge3Si3O36 | 14.357 | 10 | −144187.83225 | 8.4737 11.1981 |  |  |
| Our DFT code | r2scan | 500 | Ba12Pb2Zr2Ti2Ge3Si3O36 | 14.357 | 14 | −144187.83247 | 8.4737 11.1981 |  |  |
| VASP | r2scan+rvv10 | 420 | Ba1 | 65.100 | 47 | −26.19049 |  | −0.203 | 0.0000 |
| VASP | r2scan+rvv10 | 420 | Ge2 | 22.843 | 47 | −27.57068 |  | −0.285 | 0.0000 |
| VASP | r2scan+rvv10 | 420 | Pb1 | 31.126 | 72 | −55.89972 |  | −0.529 | 0.0000 |
| VASP | r2scan+rvv10 | 420 | Si2 | 20.168 | 22 | −17.40455 |  | −0.678 | 0.0000 |
| VASP | r2scan+rvv10 | 420 | Ti2 | 17.303 | 120 | −25.39404 |  | −0.766 | 0.0000 |
| VASP | r2scan+rvv10 | 420 | Zr2 | 23.496 | 105 | −45.06842 |  | −0.802 | 0.0000 |
| Our DFT code | r2scan+rvv10 (spin) | 500 | Ba4Ge8O20 | 12.333 | 9 | −69649.28231 | 8.7525 11.5186 | −1.526 | 0.0619 |
| Our DFT code | r2scan+rvv10 | 500 | Ba4Ge8O20 | 12.105 | 8 | −69649.34055 | 8.9740 11.7790 | 0.009 | 0.0138 |
| Our DFT code | r2scan+rvv10 | 500 | Ba4Ge8O20 | 12.105 | 32 | −69649.34255 | 8.9738 11.7790 | 0.012 | 0.0138 |
| Our DFT code | r2scan+rvv10 (spin) | 500 | Ba8Si4O16 | 16.029 | 10 | −59395.76880 | 7.2382 12.5640 | −1.252 | 0.0809 |
| Our DFT code | r2scan+rvv10 | 500 | Ba8Si4O16 | 15.741 | 8 | −59395.81573 | 7.4117 12.8251 | −0.071 | 0.0427 |
| Our DFT code | r2scan+rvv10 | 500 | Ba8Si4O16 | 15.741 | 24 | −59395.81595 | 7.4117 12.8251 | −0.071 | 0.0427 |
| Our DFT code | r2scan+rvv10 (spin) | 500 | Ba1Ti1O3 | 13.040 | 23 | −10180.25358 | 9.6721 12.5662 | −1.453 | 0.0604 |
| Our DFT code | r2scan+rvv10 | 500 | Ba1Ti1O3 | 12.841 | 16 | −10180.26006 | 9.8849 12.6467 | 0.003 | 0.0027 |
| Our DFT code | r2scan+rvv10 | 500 | Ba1Ti1O3 | 12.841 | 85 | −10180.26003 | 9.8680 12.6466 | 0.004 | 0.0024 |
| Our DFT code | r2scan+rvv10 (spin) | 500 | Ba2Zr1Pb1O6 | 15.325 | 8 | −31457.84665 | 9.0254 11.7319 | −1.966 | 0.1042 |
| Our DFT code | r2scan+rvv10 | 500 | Ba2Zr1Pb1O6 | 15.118 | 8 | −31457.86144 | 9.2034 12.1041 | −0.081 | 0.0171 |
| Our DFT code | r2scan+rvv10 | 500 | Ba2Zr1Pb1O6 | 15.118 | 20 | −31457.86209 | 9.2032 12.2178 | −0.080 | 0.0178 |
| Our DFT code | r2scan+rvv10 (spin) | 500 | Ba4Ti2Si4O16 | 14.713 | 8 | −40547.67911 | 5.6634 10.0243 | −1.147 | 0.1438 |
| Our DFT code | r2scan+rvv10 | 500 | Ba4Ti2Si4O16 | 14.457 | 7 | −40547.71988 | 5.8004 10.2229 | −0.045 | 0.0530 |
| Our DFT code | r2scan+rvv10 | 500 | Ba4Ti2Si4O16 | 14.457 | 18 | −40547.71987 | 5.7916 10.2229 | −0.045 | 0.0529 |
| Our DFT code | r2scan+rvv10 (spin) | 500 | Zr4O8 | 11.830 | 26 | −21345.06069 | 10.0286 14.2451 | −1.594 | 0.0628 |
| Our DFT code | r2scan+rvv10 | 500 | Zr4O8 | 11.701 | 17 | −21345.07308 | 10.1844 14.4393 | 0.113 | 0.0185 |
| Our DFT code | r2scan+rvv10 | 500 | Zr4O8 | 11.701 | 87 | −21345.07306 | 10.1844 14.3331 | 0.113 | 0.0184 |
| Our DFT code | r2scan+rvv10 (spin) | 500 | Zr6O11 | 11.791 | 18 | −31445.12059 | 14.3970 14.9168 | −0.942 | 0.6285 |
| Our DFT code | r2scan+rvv10 | 500 | Zr6O11 | 11.761 | 18 | −31445.15981 | 14.0580 14.7510 | −0.002 | 0.0256 |
| Our DFT code | r2scan+rvv10 | 500 | Zr6O11 | 11.761 | 63 | −31445.15981 | 14.1009 14.7507 | −0.002 | 0.0256 |
| Our DFT code | r2scan+rvv10 | 500 | Zr6O11 | 11.761 | 55 | −31445.15979 | 14.1009 14.7799 | −0.002 | 0.0256 |
| Our DFT code | r2scan+rvv10 (spin) | 500 | Zr14O26 | 12.879 | 13 | −73560.36540 | 12.6103 13.0475 | −0.654 | 0.7915 |
| Our DFT code | r2scan+rvv10 | 500 | Zr14O26 | 12.760 | 13 | −73560.57979 | 12.6162 13.3036 | −0.012 | 0.0458 |
| Our DFT code | r2scan+rvv10 | 500 | Zr14O26 | 12.760 | 68 | −73560.58005 | 12.6268 13.3094 | −0.011 | 0.0465 |
| Our DFT code | r2scan+rvv10 (spin) | 420 | Zr14O26 | 12.760 | 13 | −73560.42694 | 12.6213 13.3177 | 0.007 | 0.0459 |
| Our DFT code | r2scan+rvv10 | 420 | Zr14O26 | 12.760 | 13 | −73560.42694 | 12.6215 13.3179 | 0.009 | 0.0459 |
| Our DFT code | r2scan+rvv10 | 500 | Zr14O26 | 12.760 | 51 | −73560.58004 | 12.6249 13.3051 | −0.011 | 0.0465 |
| Our DFT code | r2scan+rvv10 (spin) | 500 | Ba2Si4Pb2O12 | 15.720 | 12 | −45158.95416 | 5.4096 9.7855 | −1.303 | 0.0774 |
| Our DFT code | r2scan+rvv10 | 500 | Ba2Si4Pb2O12 | 15.407 | 10 | −45158.98374 | 5.6145 10.1736 | −0.056 | 0.0275 |
| Our DFT code | r2scan+rvv10 | 500 | Ba2Si4Pb2O12 | 15.407 | 34 | −45158.98375 | 5.6249 10.0890 | −0.056 | 0.0275 |
| Our DFT code | r2scan+rvv10 (spin) | 500 | Ba3Zr2Pb1O9 | 15.170 | 9 | −43328.93298 | 9.1225 12.5876 | −1.811 | 0.2260 |
| Our DFT code | r2scan+rvv10 | 500 | Ba3Zr2Pb1O9 | 14.983 | 7 | −43328.95140 | 9.2627 12.7856 | 0.018 | 0.0318 |
| Our DFT code | r2scan+rvv10 | 500 | Ba3Zr2Pb1O9 | 14.983 | 31 | −43328.95146 | 9.2971 12.7856 | 0.018 | 0.0318 |
| Our DFT code | r2scan+rvv10 (spin) | 500 | Pb8O12 | 15.664 | 14 | −102151.40478 | 8.6439 10.1046 | −1.778 | 0.0709 |
| Our DFT code | r2scan+rvv10 | 500 | Pb8O12 | 15.325 | 10 | −102151.44464 | 9.0248 10.5423 | 0.090 | 0.0459 |
| Our DFT code | r2scan+rvv10 | 500 | Pb8O12 | 15.325 | 40 | −102151.44333 | 9.0532 10.4953 | 0.090 | 0.0462 |
| Our DFT code | r2scan+rvv10 (spin) | 500 | Pb4O8 | 13.766 | 16 | −52207.79342 | 7.6969 7.7848 | −1.906 | 0.0289 |
| Our DFT code | r2scan+rvv10 | 500 | Pb4O8 | 13.529 | 26 | −52207.81043 | 7.9957 8.0662 | 0.058 | 0.0278 |
| Our DFT code | r2scan+rvv10 | 500 | Pb4O8 | 13.529 | 100 | −52207.80867 | 8.0203 8.0678 | 0.023 | 0.0287 |
| Our DFT code | r2scan+rvv10 (spin) | 420 | Pb4O8 | 13.529 | 30 | −52205.34788 |  | 8.007 | 0.1601 |
| Our DFT code | r2scan+rvv10 | 420 | Pb4O8 | 13.529 | 30 | −52207.77672 | 7.9962 8.0670 | 0.044 | 0.0272 |
| Our DFT code | r2scan+rvv10 (spin) | 500 | Ba2Pb2O6 | 15.855 | 18 | −39173.39961 | 8.6009 8.8838 | −1.935 | 0.0250 |
| Our DFT code | r2scan+rvv10 | 500 | Ba2Pb2O6 | 15.588 | 18 | −39173.41536 | 8.8691 9.1705 | 0.079 | 0.0102 |
| Our DFT code | r2scan+rvv10 | 500 | Ba2Pb2O6 | 15.588 | 46 | −39173.41648 | 8.8688 9.1705 | 0.082 | 0.0108 |
| Our DFT code | r2scan+rvv10 (spin) | 420 | Ba2Pb2O6 | 15.588 | 18 | −39172.41543 |  | 3.249 | 0.0592 |
| Our DFT code | r2scan+rvv10 | 420 | Ba2Pb2O6 | 15.588 | 18 | −39173.39059 | 8.8684 9.1706 | 0.074 | 0.0092 |
| Our DFT code | r2scan+rvv10 (spin) | 500 | Ba2Zr1Ti1O6 | 13.719 | 8 | −22051.34836 | 9.8099 12.6127 | −1.252 | 0.0172 |
| Our DFT code | r2scan+rvv10 | 500 | Ba2Zr1Ti1O6 | 13.620 | 8 | −22051.35218 | 9.9094 12.7354 | 0.000 | 0.0002 |
| Our DFT code | r2scan+rvv10 | 500 | Ba2Zr1Ti1O6 | 13.620 | 20 | −22051.35313 | 9.9090 12.7357 | −0.003 | 0.0001 |

Its other runs
| Program | Run | Functional | Cutoff or basis | Atoms | k-mesh | Charge | Energy (eV) | Levels round the gap (eV) |
| --- | --- | --- | --- | --- | --- | --- | --- | --- |
| VASP | supercell | pbesol | 300 eV | 60 | one point |  | −447.17342 | 2.764 2.813 5.085 5.151 |
| VASP | supercell | pbesol | 300 eV | 61 | one point | -2 | −443.14798 | 2.952 3.582 5.125 5.216 |
| VASP | supercell | pbesol | 300 eV | 61 | one point | -2 | −443.20449 | 3.030 3.569 5.131 5.224 |
| VASP | supercell | pbesol | 300 eV | 61 | one point |  | −450.27665 | 2.823 2.906 5.023 5.092 |
| VASP | supercell | pbesol | 300 eV | 61 | one point |  | −451.42389 | 3.028 3.462 5.089 5.299 |
| VASP | supercell | pbesol | 300 eV | 61 | one point |  | −450.83818 | 2.917 2.949 5.127 5.247 |
| VASP | supercell | pbesol | 300 eV | 61 | one point |  | −451.17785 | 2.881 2.909 5.031 5.273 |
| VASP | supercell | pbesol | 300 eV | 61 | one point |  | −451.18147 | 2.855 2.897 4.920 5.219 |
| VASP | supercell | pbesol | 300 eV | 61 | one point | +2 | −457.64229 | 2.869 2.919 5.155 5.289 |
| VASP | supercell | pbesol | 300 eV | 61 | one point | +2 | −458.15172 | 2.842 2.938 5.113 5.292 |
| VASP | supercell | pbesol | 300 eV | 61 | one point | +2 | −456.46539 | 2.751 2.780 2.805 5.102 |
| VASP | supercell | pbesol | 300 eV | 61 | one point | +2 | −456.80977 | 2.678 2.752 2.761 4.992 |
| VASP | supercell | pbesol | 300 eV | 61 | one point | +2 | −456.88915 | 2.705 2.753 2.800 4.956 |
| VASP | supercell | pbesol | 300 eV | 61 | one point | +2 | −457.09514 | 2.709 2.792 4.954 5.215; 2.766 2.824 3.083 3.416 |
| VASP | supercell | pbesol | 300 eV | 61 | one point | -1 | −447.02508 | 2.924 3.084 5.048 5.191; 2.873 2.974 4.284 5.129 |
| VASP | supercell | pbesol | 300 eV | 61 | one point | -1 | −446.66466 | 3.445 4.447 5.315 6.397; 2.999 3.448 4.739 5.325 |
| VASP | supercell | pbesol | 300 eV | 61 | one point | +1 | −454.88435 | 2.861 2.889 5.108 5.303; 2.848 2.894 3.529 5.109 |
| VASP | supercell | pbesol | 300 eV | 61 | one point | +1 | −453.43182 | 2.925 4.326 5.311 5.715; 2.859 2.940 4.620 5.319 |
| VASP | supercell | r2scan+rvv10 | 420 eV | 60 | one point |  | −945.54310 | 2.507 2.557 5.390 5.498 |
| VASP | supercell | r2scan+rvv10 | 420 eV | 61 | one point | -2 | −942.09536 | 2.759 3.382 5.408 5.536 |
| VASP | supercell | r2scan+rvv10 | 420 eV | 61 | one point |  | −950.25954 | 2.800 3.228 5.361 5.621 |
| VASP | supercell | r2scan+rvv10 | 420 eV | 61 | one point | +2 | −956.77129 | 2.591 2.701 5.373 5.590 |
| VASP | supercell | r2scan+rvv10 | 420 eV | 61 | one point | -1 | −945.96891 | 2.633 2.731 5.334 5.533; 2.595 2.705 4.850 5.439 |
| VASP | supercell | r2scan+rvv10 | 420 eV | 61 | one point | +1 | −953.68230 | 2.598 2.638 5.370 5.606; 2.602 2.643 3.823 5.371 |
| VASP | supercell | pbesol | 300 eV | 60 | one point |  | −447.17233 | 2.763 2.814 5.086 5.152 |
